# The removal of an element for S38: Ag4B2OF8

Its self-consistent runs, the preliminary ones and those for corrections included. Energies and band edges depend on the cutoff and k-points, and different programs and functionals share no zero
| Program | Functional | Cutoff (eV) | Cell | Å³/atom | k-points | Energy (eV) | Pressure (GPa) | Largest force (eV/Å) |
| --- | --- | --- | --- | --- | --- | --- | --- | --- |
| VASP | r2scan+rvv10 (spin) | 500 | B4O2F16 | 14.201 | 14 | −126.43988 |  | 0.1753 |
| VASP | r2scan+rvv10 | 600 | B4O2F16 | 13.241 | 14 | −126.49216 | 0.001 | 0.0205 |
| VASP | r2scan+rvv10 | 600 | B4O2F16 | 13.267 | 14 | −126.49324 | 0.008 | 0.0045 |
| VASP | r2scan+rvv10 (spin) | 500 | B4O2F16 | 16.694 | 10 | −121.45140 |  | 3.8810 |
| VASP | r2scan+rvv10 | 600 | B4O2F16 | 13.255 | 42 | −126.49406 | −0.002 | 0.0091 |
| VASP | r2scan+rvv10 (spin) | 500 | F4 | 16.223 | 26 | −11.47967 |  | 0.2208 |
| VASP | r2scan+rvv10 | 600 | F4 | 12.837 | 18 | −11.53377 | −0.118 | 0.0324 |
| VASP | r2scan+rvv10 | 600 | F4 | 12.972 | 21 | −11.53539 | −0.005 | 0.0042 |
| VASP | r2scan+rvv10 | 600 | F4 | 12.972 | 105 | −11.53543 | −0.077 | 0.0054 |
| VASP | r2scan+rvv10 (spin) | 500 | B8F24 | 14.537 | 7 | −221.83633 |  | 0.0728 |
| VASP | r2scan+rvv10 | 600 | B8F24 | 12.431 | 6 | −222.03528 | 0.019 | 0.0143 |
| VASP | r2scan+rvv10 | 600 | B8F24 | 12.500 | 6 | −222.03784 | −0.037 | 0.0075 |
| VASP | r2scan+rvv10 | 600 | B8F24 | 12.500 | 24 | −222.03756 | −0.093 | 0.0072 |
| VASP | r2scan+rvv10 (spin) | 500 | O2F2 | 15.709 | 42 | −17.52828 |  | 0.2656 |
| VASP | r2scan+rvv10 | 600 | O2F2 | 13.912 | 31 | −17.57088 | 0.051 | 0.0394 |
| VASP | r2scan+rvv10 | 600 | O2F2 | 13.260 | 31 | −17.58275 | 0.122 | 0.0365 |
| VASP | r2scan+rvv10 | 600 | O2F2 | 13.383 | 36 | −17.58125 | −0.022 | 0.0143 |
| VASP | r2scan+rvv10 | 600 | O2F2 | 13.383 | 196 | −17.58126 | −0.091 | 0.0138 |
| VASP | r2scan+rvv10 (spin) | 500 | B4O2F16 | 17.662 | 7 | −133.42434 |  | 1.3098 |
| VASP | r2scan+rvv10 (spin) | 600 | B4O2F16 | 13.793 | 7 | −133.85819 | −0.309 | 0.3444 |
| VASP | r2scan+rvv10 (spin) | 600 | B4O2F16 | 13.961 | 7 | −133.86977 | 0.008 | 0.0326 |
| VASP | r2scan+rvv10 (spin) | 500 | B4O2F16 | 13.255 | 14 | −126.47628 |  | 0.0374 |
| VASP | r2scan+rvv10 | 600 | B4O2F16 | 13.257 | 10 | −126.49444 | 0.012 | 0.0141 |
| VASP | r2scan+rvv10 | 600 | B4O2F16 | 13.255 | 26 | −126.49450 | −0.031 | 0.0115 |
